# Powder patterns and thermal motion: Ge2Bi3Sb3F32, polymorph S76

DFT here is VASP in r²SCAN+rVV10.

The nominal charges in Ge2Bi3Sb3F32 are Ge +4, Bi +3, Sb +5 and F -1.

Conventional cell of polymorph S76 in DFT, without thermal expansion
| Space group | a (Å) | b | c | α (°) | β | γ |
| --- | --- | --- | --- | --- | --- | --- |
| P1 | 5.543 | 9.406 | 11.337 | 98.7 | 98.3 | 106.3 |

Its highest X-ray peaks from 2θ = 3.1° to 70°, simulated for a wavelength of 1.5406 Å and lines 0.12° wide, each given by the reflection that adds the most at its top, and how far the learned potential's own cell would shift that
| h k l | d (Å) | 2θ (°) | Peak's height (highest = 100) | Shift in 2θ (°) |
| --- | --- | --- | --- | --- |
| 0 1 0 | 8.842 | 10.00 | 40 | −0.12 |
| 1 1 0 | 3.986 | 22.29 | 44 | −0.23 |
| 1 −2 1 | 3.837 | 23.16 | 100 | 0.17 |
| −1 2 1 | 3.757 | 23.66 | 52 | 0.03 |
| 0 1 −3 | 3.655 | 24.33 | 93 | −0.16 |
| −2 1 1 | 2.756 | 32.46 | 41 | 0.20 |

Mean square displacements in S76 at 300 K, in the learned potential (Å²)
| F | Ge | Sb | Bi |
| --- | --- | --- | --- |
| 0.0284 | 0.0146 | 0.0163 | 0.0167 |

Limits and warnings
Texture, absorption, anomalous scattering and diffuse scattering are left out.
No thermal expansion could be calculated for S76, so its cell is the static one, and a warm sample's lines would shift.
With the force constants interpolated between the supercell's own wave vectors, S76 has imaginary modes down to 0.29i THz, which are left out of any sum that meets them. At q = (1/6, 0, 1/6) in the conventional cell's reciprocal axes, interpolation gives 0.29i THz, and a supercell that holds that wave vector gives 0.40 THz. So that mode is an artefact of the interpolation.
In S76 53% of the rms force at 600 K isn't harmonic, so its values at that temperature and above are rough.
No separate long-range electric term is added to the phonons, so the splitting of longitudinal from transverse optical modes is missing at Γ and rough near it.
